# The linear electro-optic effect: Rb3Cu2SeBr3, polymorph S1

The nominal charges in Rb3Cu2SeBr3 are Rb +1, Cu +1, Se -2 and Br -1.

The modes are from r²SCAN+rVV10, and the response to a field from r²SCAN, in our DFT code.

A field changes the inverse of ε∞ by r times the field, which is the linear electro-optic effect. In a field too fast for the crystal to change its shape, r has two parts. The electrons' is −4d/n⁴ along a principal axis, from the second-harmonic tensor d that was calculated with the piezoelectricity. In pm/V, with the light's pairs xx, yy, zz, yz, xz and xy as rows and the field along x, y and z as columns, it is:

```
 0.000   0.758   0.000
 0.000   1.310   0.000
 0.000   0.009   0.000
-0.381   0.000   0.008
 0.000  -0.337   0.000
 0.859   0.000  -0.255
```

The ions' part comes from modes that both carry a dipole p and have a Raman tensor R. A field E moves the mode by p·E/ω², which changes ε∞ by 4πR/V times that. The dipoles and tensors are those calculated for the infrared and Raman spectra. Each mode gives the following to r₁₂, the largest entry of the whole, and to its own largest entry, in pm/V:

| cm⁻¹ | Symmetry | Size of p (e/√amu) | Size of R (Å²/√amu) | To r₁₂ | Its largest |
| --- | --- | --- | --- | --- | --- |
| 9.3 | A | 0.0030 | 0.095 | 0.0243 | 0.0564 |
| 12.1 | B | 0.0105 | 0.027 | 0.0000 | 0.0198 |
| 15.0 | B | 0.0150 | 0.099 | 0.0000 | 0.1035 |
| 15.4 | A | 0.0013 | 0.397 | 0.0212 | 0.0280 |
| 20.1 | A | 0.0096 | 0.246 | -0.0139 | 0.0918 |
| 22.7 | B | 0.0264 | 0.066 | 0.0000 | 0.0500 |
| 23.3 | B | 0.0065 | 0.049 | 0.0000 | 0.0070 |
| 25.4 | A | 0.0059 | 0.345 | -0.0002 | 0.0566 |
| 28.6 | B | 0.0279 | 0.047 | 0.0000 | 0.0176 |
| 29.2 | A | 0.0093 | 0.609 | 0.0656 | 0.0978 |
| 30.9 | B | 0.0036 | 0.169 | 0.0000 | 0.0091 |
| 31.4 | A | 0.0014 | 0.277 | 0.0010 | 0.0078 |
| 35.3 | B | 0.0245 | 0.046 | 0.0000 | 0.0155 |
| 35.5 | A | 0.0020 | 0.102 | 0.0014 | 0.0019 |
| 35.7 | A | 0.0094 | 0.289 | 0.0000 | 0.0420 |
| 39.9 | A | 0.0214 | 0.479 | -0.0089 | 0.0974 |
| 42.5 | B | 0.0729 | 0.265 | 0.0000 | 0.1128 |
| 42.5 | A | 0.0323 | 1.595 | 0.2716 | 0.4464 |
| 43.2 | B | 0.0189 | 0.086 | 0.0000 | 0.0104 |
| 45.5 | B | 0.0114 | 0.086 | 0.0000 | 0.0057 |
| 45.9 | A | 0.0428 | 1.528 | 0.3346 | 0.4441 |
| 48.7 | B | 0.0840 | 0.412 | 0.0000 | 0.1592 |
| 49.6 | B | 0.0737 | 0.192 | 0.0000 | 0.0652 |
| 51.1 | A | 0.0411 | 2.013 | 0.4000 | 0.4000 |
| 51.8 | B | 0.0113 | 0.130 | 0.0000 | 0.0097 |
| 52.9 | B | 0.0951 | 0.329 | 0.0000 | 0.1367 |
| 54.2 | A | 0.0017 | 0.857 | 0.0066 | 0.0066 |
| 54.8 | A | 0.0401 | 3.547 | -0.6808 | 0.6808 |
| 56.4 | B | 0.0156 | 0.067 | 0.0000 | 0.0040 |
| 56.8 | A | 0.0106 | 3.314 | -0.1499 | 0.1499 |
| 57.9 | A | 0.0183 | 0.086 | 0.0040 | 0.0065 |
| 60.5 | A | 0.0158 | 1.737 | 0.1045 | 0.1045 |
| 60.8 | B | 0.0927 | 0.218 | 0.0000 | 0.0537 |
| 61.7 | A | 0.0177 | 1.327 | -0.0868 | 0.0868 |
| 66.4 | B | 0.0064 | 0.098 | 0.0000 | 0.0018 |
| 69.2 | B | 0.0364 | 0.101 | 0.0000 | 0.0076 |
| 69.8 | A | 0.0036 | 0.759 | -0.0085 | 0.0085 |
| 72.5 | B | 0.0774 | 0.208 | 0.0000 | 0.0307 |
| 73.5 | B | 0.0929 | 0.411 | 0.0000 | 0.0829 |
| 73.8 | A | 0.0104 | 0.663 | 0.0181 | 0.0181 |
| 77.3 | A | 0.0186 | 0.582 | 0.0271 | 0.0271 |
| 78.4 | B | 0.1038 | 1.356 | 0.0000 | 0.2502 |
| 78.9 | A | 0.0162 | 0.481 | -0.0171 | 0.0171 |
| 79.7 | B | 0.0593 | 0.313 | 0.0000 | 0.0254 |
| 81.4 | A | 0.0137 | 0.379 | -0.0065 | 0.0120 |
| 82.3 | B | 0.2151 | 0.447 | 0.0000 | 0.1127 |
| 83.4 | A | 0.0061 | 0.566 | -0.0073 | 0.0073 |
| 84.7 | B | 0.1289 | 0.159 | 0.0000 | 0.0233 |
| 87.0 | A | 0.0001 | 1.282 | 0.0002 | 0.0002 |
| 87.8 | B | 0.1566 | 0.166 | 0.0000 | 0.0318 |
| 89.7 | A | 0.0172 | 0.300 | -0.0093 | 0.0093 |
| 90.7 | B | 0.1814 | 0.128 | 0.0000 | 0.0279 |
| 93.0 | A | 0.1053 | 0.245 | -0.0225 | 0.0376 |
| 93.3 | B | 0.3161 | 0.154 | 0.0000 | 0.0636 |
| 94.7 | B | 0.3005 | 0.107 | 0.0000 | 0.0406 |
| 94.7 | A | 0.2414 | 0.218 | -0.0167 | 0.1027 |
| 95.4 | A | 0.0091 | 0.936 | -0.0141 | 0.0141 |
| 96.2 | B | 0.2405 | 0.610 | 0.0000 | 0.1476 |
| 96.7 | B | 0.1314 | 0.190 | 0.0000 | 0.0265 |
| 97.6 | A | 0.4970 | 0.227 | 0.1724 | 0.1724 |
| 98.0 | A | 0.0226 | 0.400 | 0.0137 | 0.0137 |
| 98.3 | A | 0.1810 | 0.202 | -0.0567 | 0.0567 |
| 98.4 | B | 0.0348 | 0.136 | 0.0000 | 0.0084 |
| 99.6 | B | 0.0357 | 0.215 | 0.0000 | 0.0125 |
| 99.6 | A | 0.0084 | 0.289 | 0.0037 | 0.0037 |
| 100.2 | A | 0.0191 | 0.475 | 0.0092 | 0.0133 |
| 100.7 | B | 0.2360 | 0.896 | 0.0000 | 0.2320 |
| 100.9 | B | 0.0970 | 0.270 | 0.0000 | 0.0219 |
| 101.2 | A | 0.0221 | 0.272 | 0.0087 | 0.0087 |
| 101.7 | A | 0.0284 | 0.575 | 0.0099 | 0.0285 |
| 102.0 | B | 0.0119 | 0.090 | 0.0000 | 0.0017 |
| 102.5 | A | 0.0084 | 0.168 | 0.0017 | 0.0017 |
| 103.0 | B | 0.0015 | 0.019 | 0.0000 | 0.0000 |
| 103.4 | B | 0.4629 | 0.244 | 0.0000 | 0.1299 |
| 103.9 | A | 0.0623 | 1.689 | 0.1428 | 0.1428 |
| 107.1 | A | 0.0320 | 1.052 | -0.0270 | 0.0442 |
| 107.6 | B | 0.3194 | 1.680 | 0.0000 | 0.4660 |
| 108.7 | A | 0.0920 | 2.639 | -0.3117 | 0.3117 |
| 110.5 | B | 0.2397 | 0.411 | 0.0000 | 0.0870 |
| 114.2 | A | 0.1907 | 0.915 | 0.1777 | 0.1777 |
| 115.0 | B | 0.0535 | 0.417 | 0.0000 | 0.0265 |
| 120.8 | A | 0.0464 | 3.650 | 0.1703 | 0.1703 |
| 122.0 | A | 0.0596 | 3.263 | 0.1926 | 0.1926 |
| 124.0 | B | 0.0667 | 0.327 | 0.0000 | 0.0172 |
| 128.0 | B | 0.1131 | 0.434 | 0.0000 | 0.0320 |
| 128.5 | A | 0.0023 | 3.401 | 0.0062 | 0.0062 |
| 134.3 | B | 0.0460 | 0.292 | 0.0000 | 0.0090 |
| 135.7 | A | 0.0285 | 4.842 | -0.0644 | 0.1228 |
| 142.4 | B | 0.1049 | 0.188 | 0.0000 | 0.0085 |
| 151.0 | A | 0.0001 | 2.030 | -0.0001 | 0.0001 |
| 161.3 | A | 0.0180 | 2.264 | -0.0085 | 0.0289 |
| 164.9 | B | 0.0373 | 2.544 | 0.0000 | 0.0412 |
| 180.2 | B | 0.2080 | 1.787 | 0.0000 | 0.1354 |
| 184.9 | B | 0.1329 | 2.927 | 0.0000 | 0.1245 |
| 188.1 | B | 0.0960 | 1.615 | 0.0000 | 0.0541 |
| 192.4 | A | 0.0421 | 2.877 | 0.0429 | 0.0429 |
| 200.6 | B | 0.2040 | 1.998 | 0.0000 | 0.1255 |
| 216.6 | A | 0.0381 | 7.500 | 0.0056 | 0.1199 |
| 222.7 | A | 0.0728 | 0.358 | -0.0014 | 0.0117 |
| 246.2 | A | 0.1995 | 2.383 | -0.0999 | 0.0999 |
| 256.9 | B | 0.3403 | 0.200 | 0.0000 | 0.0126 |
| 257.1 | A | 0.1622 | 4.009 | 0.0890 | 0.1577 |
| 273.3 | B | 0.0555 | 0.634 | 0.0000 | 0.0087 |
| 297.8 | B | 0.1245 | 1.441 | 0.0000 | 0.0192 |
| 303.1 | A | 0.1333 | 1.011 | 0.0214 | 0.0214 |

Together with the electrons' part, the tensor at zero strain is:

```
 0.000   1.494   0.000
 0.000   0.174   0.000
 0.000   0.045   0.000
-0.519   0.000   0.042
 0.000  -0.150   0.000
 0.267   0.000  -0.530
```

So r₁₂ is 0.758 from the electrons plus 0.736 from the ions, or 1.494 pm/V. The estimate for d gives an error under 0.001, an error of 0.331 Å² in each atom's Raman slopes 0.051, the tests of the frequencies 0.004 and the error of ε∞ 0.010, which is 0.052 in quadrature. A slow field also strains the crystal, which adds a part that isn't included. The light's frequency is taken as zero.

The error bars are numerical, and rounded up. They leave out the functional's own error, which is usually the larger, and all effects of temperature.
